# A pull to the peak of the stress for S1: Be2VBr8

Its self-consistent runs, the preliminary ones and those for corrections included. Energies and band edges depend on the cutoff and k-points, and different programs and functionals share no zero. A gap that is reported also takes in k-points off these meshes
| Program | Functional | Cutoff (eV) | Cell | Å³/atom | k-points | Energy (eV) | Band edges on its mesh (eV) | Pressure (GPa) | Largest force (eV/Å) |
| --- | --- | --- | --- | --- | --- | --- | --- | --- | --- |
| Our DFT code | r2scan+rvv10 (spin) | 500 | Be4V2Br16 | 26.725 | 10 | −50892.33074 | 2.7369 3.2163 | −0.152 | 0.0449 |
| Our DFT code | r2scan+rvv10 (spin) | 500 | Be4V2Br16 | 26.520 | 19 | −50892.33421 | 2.8200 3.2733 | −0.000 | 0.0008 |
| Our DFT code | r2scan+rvv10 (spin) | 500 | Be4V2Br16 | 26.520 | 52 | −50892.33423 | 2.8249 3.2701 | −0.000 | 0.0006 |
| Our DFT code | r2scan+rvv10 (spin) | 500 | Be4V2Br16 | 26.520 | 38 | −50892.33423 | 2.8243 3.2700 | −0.000 | 0.0006 |
| Our DFT code | r2scan+rvv10 (spin) | 500 | Be4V2Br16 | 26.635 | 37 | −50892.32604 | 2.7787 3.2272 | −0.133 | 0.0019 |
| Our DFT code | r2scan+rvv10 (spin) | 500 | Be4V2Br16 | 26.902 | 37 | −50892.32128 | 2.6751 3.1269 | −0.260 | 0.0011 |
| Our DFT code | r2scan+rvv10 (spin) | 500 | Be4V2Br16 | 26.902 | 37 | −50892.32374 | 2.6754 3.1297 | −0.239 | 0.0024 |
| Our DFT code | r2scan+rvv10 (spin) | 500 | Be4V2Br16 | 26.634 | 37 | −50892.32186 | 2.7781 3.2300 | −0.140 | 0.0011 |
| Our DFT code | r2scan+rvv10 (spin) | 500 | Be4V2Br16 | 26.634 | 37 | −50892.32500 | 2.7819 3.2270 | −0.135 | 0.0015 |
| Our DFT code | r2scan+rvv10 (spin) | 500 | Be4V2Br16 | 26.634 | 37 | −50892.32092 | 2.7775 3.2279 | −0.128 | 0.0012 |
| Our DFT code | r2scan+rvv10 (spin) | 500 | Be4V2Br16 | 26.659 | 37 | −50892.32658 | 2.7698 3.2170 | −0.143 | 0.0019 |
| Our DFT code | r2scan+rvv10 (spin) | 500 | Be4V2Br16 | 26.654 | 37 | −50892.32658 | 2.7722 3.2192 | −0.140 | 0.0015 |
| Our DFT code | r2scan+rvv10 (spin) | 500 | Be4V2Br16 | 27.040 | 37 | −50892.21990 | 2.6214 3.0709 | −0.462 | 0.0014 |
| Our DFT code | r2scan+rvv10 (spin) | 500 | Be4V2Br16 | 27.142 | 37 | −50892.22047 | 2.5814 3.0367 | −0.510 | 0.0007 |
| Our DFT code | r2scan+rvv10 (spin) | 500 | Be4V2Br16 | 27.121 | 37 | −50892.22051 | 2.5895 3.0441 | −0.499 | 0.0016 |
| Our DFT code | r2scan+rvv10 (spin) | 500 | Be4V2Br16 | 27.714 | 37 | −50891.92849 | 2.3453 2.8484 | −0.801 | 0.0011 |
| Our DFT code | r2scan+rvv10 (spin) | 500 | Be4V2Br16 | 27.800 | 37 | −50891.92920 | 2.3149 2.8224 | −0.838 | 0.0016 |
| Our DFT code | r2scan+rvv10 (spin) | 500 | Be4V2Br16 | 28.453 | 37 | −50891.52818 | 2.0739 2.6411 | −1.027 | 0.0019 |
| Our DFT code | r2scan+rvv10 (spin) | 500 | Be4V2Br16 | 28.491 | 37 | −50891.52859 | 2.0615 2.6295 | −1.042 | 0.0007 |
| Our DFT code | r2scan+rvv10 (spin) | 500 | Be4V2Br16 | 29.159 | 37 | −50891.10688 | 1.9468 2.5671 | −0.787 | 0.0046 |
| Our DFT code | r2scan+rvv10 (spin) | 500 | Be4V2Br16 | 29.281 | 37 | −50891.10966 | 1.9262 2.5412 | −0.794 | 0.0106 |
| Our DFT code | r2scan+rvv10 (spin) | 500 | Be4V2Br16 | 29.347 | 37 | −50891.11041 | 1.9153 2.5274 | −0.800 | 0.0094 |
| Our DFT code | r2scan+rvv10 (spin) | 500 | Be4V2Br16 | 28.148 | 37 | −50891.73897 | 2.1843 2.7219 | −0.955 | 0.0024 |
| Our DFT code | r2scan+rvv10 (spin) | 500 | Be4V2Br16 | 28.828 | 37 | −50891.30658 | 1.9525 2.5504 | −1.069 | 0.0026 |
| Our DFT code | r2scan+rvv10 (spin) | 500 | Be4V2Br16 | 28.994 | 37 | −50891.19831 | 1.9146 2.5351 | −0.987 | 0.0087 |
| Our DFT code | r2scan+rvv10 (spin) | 500 | Be4V2Br16 | 29.025 | 37 | −50891.19864 | 1.9083 2.5314 | −0.977 | 0.0076 |
